# Tests for magnetic moments: Th4Sc2Pd2O13

The nominal charges in Th4Sc2Pd2O13 are Th +4, Sc +3, Pd +2 and O -2.

Our DFT code, spin-polarised r²SCAN+U with U in eV of Pd 4.26, polymorph S3, seeded moments: free atoms (some lines and columns)
Crystal: 42 atoms, lattice volume = 579.220 Å³
Starting moments: Σ|m| = 8 μB on 4 of 42 sites
SCF iter   1: F=-156051.863023 eV  dr2=1.34e3  M=10.667 μB ∫|m|=11.624 μB
SCF iter   2: F=-157292.557463 eV  dr2=3.14e1  M=0.883 μB ∫|m|=2.731 μB
SCF iter  14: F=-157310.943625 eV  dr2=2.89e-5  M=0.000 μB ∫|m|=0.028 μB
SCF iter  26: F=-157310.943718 eV  dr2=1.51e-10  M=0.000 μB ∫|m|=0.000 μB
SCF converged after 26 iterations
Magnetization: 0.0000 μB (184.0000 up, 184.0000 down)
Absolute magnetization: 0.0001 μB (∫|ρ↑−ρ↓|, with the PAW one-centre terms)
E sigma→0 (E₀):  -157310.943718 eV

Our DFT code, spin-polarised r²SCAN+U with U in eV of Pd 4.26, polymorph S3, seeded moments: nominal charges (some lines and columns)
Crystal: 42 atoms, lattice volume = 579.220 Å³
Starting moments: Σ|m| = 7.6 μB on 4 of 42 sites
SCF iter   1: dr2=1.21e3  M=9.147 μB ∫|m|=10.399 μB
SCF iter   2: dr2=3.84e1  M=5.778 μB ∫|m|=6.285 μB
SCF iter  13: F=-157309.515942 eV  dr2=5.36e-2  M=2.000 μB ∫|m|=2.828 μB
SCF iter  25: F=-157309.666572 eV  dr2=2.94e-6  M=2.000 μB ∫|m|=2.103 μB
SCF converged after 25 iterations
Magnetization: 2.0000 μB (185.0000 up, 183.0000 down)
Absolute magnetization: 2.1058 μB (∫|ρ↑−ρ↓|, with the PAW one-centre terms)
E sigma→0 (E₀):  -157309.666572 eV

Our DFT code, spin-polarised r²SCAN+U with U in eV of Pd 4.26, polymorph S3, a start without moments: last state (some lines and columns)
Crystal: 42 atoms, lattice volume = 579.220 Å³
SCF iter   1: dr2=8.73e2  M=0.000 μB ∫|m|=0.000 μB
SCF iter   2: dr2=3.23e1  M=0.000 μB ∫|m|=0.000 μB
SCF iter   8: dr2=2.16e-1  M=0.000 μB ∫|m|=0.000 μB
SCF iter  14: F=-157310.943709 eV  dr2=2.11e-5  M=0.000 μB ∫|m|=0.000 μB
SCF converged after 14 iterations
Magnetization: 0.0000 μB (184.0000 up, 184.0000 down)
Absolute magnetization: 0.0000 μB (∫|ρ↑−ρ↓|)
E sigma→0 (E₀):  -157310.943709 eV

Our DFT code, spin-polarised r²SCAN+U with U in eV of Pd 4.51, polymorph F1 (state F1-1), seeded moments: free atoms (some lines and columns)
Crystal: 21 atoms, lattice volume = 280.691 Å³
Starting moments: Σ|m| = 4 μB on 2 of 21 sites
SCF iter   1: F=-78627.615126 eV  dr2=3.98e1  M=0.013 μB ∫|m|=2.062 μB
SCF iter   2: F=-78651.650769 eV  dr2=7.93e0  M=0.000 μB ∫|m|=1.117 μB
SCF iter  11: F=-78655.214646 eV  dr2=3.73e-5  M=0.000 μB ∫|m|=0.080 μB
SCF iter  21: F=-78655.215437 eV  dr2=8.31e-11  M=0.000 μB ∫|m|=0.000 μB
SCF converged after 21 iterations
Magnetization: 0.0000 μB (92.0000 up, 92.0000 down)
Absolute magnetization: 0.0000 μB (∫|ρ↑−ρ↓|, with the PAW one-centre terms)
E sigma→0 (E₀):  -78655.215437 eV

Our DFT code, spin-polarised r²SCAN+U with U in eV of Pd 4.51, polymorph F1 (state F1-1), seeded moments: nominal charges (some lines and columns)
Crystal: 21 atoms, lattice volume = 280.691 Å³
Starting moments: Σ|m| = 3.8 μB on 2 of 21 sites
SCF iter   1: dr2=8.10e1  M=2.466 μB ∫|m|=3.397 μB
SCF iter   2: dr2=1.74e1  M=3.150 μB ∫|m|=3.416 μB
SCF iter  15: F=-78655.106622 eV  dr2=6.57e-4  M=0.000 μB ∫|m|=0.816 μB
SCF iter  29: F=-78655.215437 eV  dr2=2.35e-11  M=0.000 μB ∫|m|=0.000 μB
SCF converged after 29 iterations
Magnetization: 0.0000 μB (92.0000 up, 92.0000 down)
Absolute magnetization: 0.0000 μB (∫|ρ↑−ρ↓|, with the PAW one-centre terms)
E sigma→0 (E₀):  -78655.215437 eV

Our DFT code, spin-polarised r²SCAN+U with U in eV of Pd 4.51, polymorph F1 (state F1-1), a start without moments: last state (some lines and columns)
Crystal: 21 atoms, lattice volume = 280.691 Å³
SCF iter   1: dr2=3.74e1  M=0.000 μB ∫|m|=0.000 μB
SCF iter   2: dr2=9.52e0  M=0.000 μB ∫|m|=0.000 μB
SCF iter   6: dr2=2.94e-3  M=0.000 μB ∫|m|=0.000 μB
SCF iter  11: F=-78655.215436 eV  dr2=2.14e-6  M=0.000 μB ∫|m|=0.000 μB
SCF converged after 11 iterations
Magnetization: 0.0000 μB (92.0000 up, 92.0000 down)
Absolute magnetization: 0.0000 μB (∫|ρ↑−ρ↓|)
E sigma→0 (E₀):  -78655.215436 eV

Our DFT code, spin-polarised r²SCAN+U with U in eV of Pd 4.52, polymorph F2 (state F2-1), seeded moments: free atoms (some lines and columns)
Crystal: 42 atoms, lattice volume = 561.790 Å³
Starting moments: Σ|m| = 8 μB on 4 of 42 sites
SCF iter   1: F=-157210.581010 eV  dr2=1.25e2  M=2.196 μB ∫|m|=5.018 μB
SCF iter   2: F=-157297.719749 eV  dr2=2.34e1  M=0.000 μB ∫|m|=2.453 μB
SCF iter  12: F=-157310.249938 eV  dr2=1.35e-4  M=0.000 μB ∫|m|=0.066 μB
SCF iter  22: F=-157310.250183 eV  dr2=9.81e-11  M=0.000 μB ∫|m|=0.000 μB
SCF converged after 22 iterations
Magnetization: 0.0000 μB (184.0000 up, 184.0000 down)
Absolute magnetization: 0.0001 μB (∫|ρ↑−ρ↓|, with the PAW one-centre terms)
E sigma→0 (E₀):  -157310.250183 eV

Our DFT code, spin-polarised r²SCAN+U with U in eV of Pd 4.52, polymorph F2 (state F2-1), seeded moments: nominal charges (some lines and columns)
Crystal: 42 atoms, lattice volume = 561.790 Å³
Starting moments: Σ|m| = 7.6 μB on 4 of 42 sites
SCF iter   1: dr2=2.01e2  M=4.614 μB ∫|m|=6.786 μB
SCF iter   2: dr2=1.70e1  M=5.564 μB ∫|m|=5.968 μB
SCF iter  14: F=-157310.195206 eV  dr2=2.52e-3  M=0.000 μB ∫|m|=0.915 μB
SCF iter  27: F=-157310.250183 eV  dr2=3.08e-10  M=0.000 μB ∫|m|=0.000 μB
SCF converged after 27 iterations
Magnetization: 0.0000 μB (184.0000 up, 184.0000 down)
Absolute magnetization: 0.0000 μB (∫|ρ↑−ρ↓|, with the PAW one-centre terms)
E sigma→0 (E₀):  -157310.250183 eV

Our DFT code, spin-polarised r²SCAN+U with U in eV of Pd 4.52, polymorph F2 (state F2-1), a start without moments: last state (some lines and columns)
Crystal: 42 atoms, lattice volume = 561.790 Å³
SCF iter   1: dr2=7.55e1  M=0.000 μB ∫|m|=0.000 μB
SCF iter   2: dr2=1.94e1  M=0.000 μB ∫|m|=0.000 μB
SCF iter   6: dr2=5.14e-3  M=0.000 μB ∫|m|=0.000 μB
SCF iter  11: F=-157310.250181 eV  dr2=4.88e-6  M=0.000 μB ∫|m|=0.000 μB
SCF converged after 11 iterations
Magnetization: 0.0000 μB (184.0000 up, 184.0000 down)
Absolute magnetization: 0.0000 μB (∫|ρ↑−ρ↓|)
E sigma→0 (E₀):  -157310.250181 eV

Our DFT code, spin-polarised r²SCAN+U with U in eV of Pd 4.26, polymorph S12, seeded moments: free atoms (some lines and columns)
Crystal: 42 atoms, lattice volume = 582.548 Å³
Starting moments: Σ|m| = 8 μB on 4 of 42 sites
SCF iter   1: F=-156290.710273 eV  dr2=1.09e3  M=11.475 μB ∫|m|=12.349 μB
SCF iter   2: F=-157227.587202 eV  dr2=1.00e2  M=2.079 μB ∫|m|=2.904 μB
SCF iter  13: F=-157310.412366 eV  dr2=1.74e-4  M=0.000 μB ∫|m|=0.032 μB
SCF iter  25: F=-157310.412484 eV  dr2=2.35e-10  M=0.000 μB ∫|m|=0.000 μB
SCF converged after 25 iterations
Magnetization: 0.0000 μB (184.0000 up, 184.0000 down)
Absolute magnetization: 0.0001 μB (∫|ρ↑−ρ↓|, with the PAW one-centre terms)
E sigma→0 (E₀):  -157310.412484 eV

Our DFT code, spin-polarised r²SCAN+U with U in eV of Pd 4.26, polymorph S12, seeded moments: nominal charges (some lines and columns)
Crystal: 42 atoms, lattice volume = 582.548 Å³
Starting moments: Σ|m| = 7.6 μB on 4 of 42 sites
SCF iter   1: dr2=8.74e2  M=9.056 μB ∫|m|=10.728 μB
SCF iter   2: dr2=4.48e1  M=6.082 μB ∫|m|=6.957 μB
SCF iter  24: F=-157308.494222 eV  dr2=3.97e-1  M=2.000 μB ∫|m|=2.271 μB
SCF iter  47: F=-157310.412484 eV  dr2=6.29e-11  M=0.000 μB ∫|m|=0.000 μB
SCF converged after 47 iterations
Magnetization: 0.0000 μB (184.0000 up, 184.0000 down)
Absolute magnetization: 0.0001 μB (∫|ρ↑−ρ↓|, with the PAW one-centre terms)
E sigma→0 (E₀):  -157310.412484 eV

Our DFT code, spin-polarised r²SCAN+U with U in eV of Pd 4.26, polymorph S12, a start without moments: last state (some lines and columns)
Crystal: 42 atoms, lattice volume = 582.548 Å³
SCF iter   1: dr2=4.99e2  M=0.000 μB ∫|m|=0.000 μB
SCF iter   2: dr2=3.20e1  M=0.000 μB ∫|m|=0.000 μB
SCF iter   7: dr2=4.29e-1  M=0.000 μB ∫|m|=0.000 μB
SCF iter  13: F=-157310.412477 eV  dr2=1.89e-5  M=0.000 μB ∫|m|=0.000 μB
SCF converged after 13 iterations
Magnetization: 0.0000 μB (184.0000 up, 184.0000 down)
Absolute magnetization: 0.0000 μB (∫|ρ↑−ρ↓|)
E sigma→0 (E₀):  -157310.412477 eV

Our DFT code, spin-polarised r²SCAN+U with U in eV of Pd 4.41, polymorph S8, seeded moments: free atoms (some lines and columns)
Crystal: 42 atoms, lattice volume = 579.541 Å³
Starting moments: Σ|m| = 8 μB on 4 of 42 sites
SCF iter   1: F=-157125.068887 eV  dr2=2.18e2  M=2.756 μB ∫|m|=6.806 μB
SCF iter   2: F=-157304.280915 eV  dr2=1.46e1  M=0.000 μB ∫|m|=2.191 μB
SCF iter  12: F=-157310.065252 eV  dr2=5.20e-5  M=0.000 μB ∫|m|=0.042 μB
SCF iter  22: F=-157310.065360 eV  dr2=1.56e-10  M=0.000 μB ∫|m|=0.000 μB
SCF converged after 22 iterations
Magnetization: 0.0000 μB (184.0000 up, 184.0000 down)
Absolute magnetization: 0.0001 μB (∫|ρ↑−ρ↓|, with the PAW one-centre terms)
E sigma→0 (E₀):  -157310.065360 eV

Our DFT code, spin-polarised r²SCAN+U with U in eV of Pd 4.41, polymorph S8, seeded moments: nominal charges (some lines and columns)
Crystal: 42 atoms, lattice volume = 579.541 Å³
Starting moments: Σ|m| = 7.6 μB on 4 of 42 sites
SCF iter   1: dr2=2.23e2  M=3.434 μB ∫|m|=7.325 μB
SCF iter   2: dr2=1.97e1  M=6.166 μB ∫|m|=6.633 μB
SCF iter  15: F=-157310.020232 eV  dr2=3.71e-3  M=0.000 μB ∫|m|=0.823 μB
SCF iter  29: F=-157310.065360 eV  dr2=2.85e-10  M=0.000 μB ∫|m|=0.000 μB
SCF converged after 29 iterations
Magnetization: 0.0000 μB (184.0000 up, 184.0000 down)
Absolute magnetization: 0.0001 μB (∫|ρ↑−ρ↓|, with the PAW one-centre terms)
E sigma→0 (E₀):  -157310.065360 eV

Our DFT code, spin-polarised r²SCAN+U with U in eV of Pd 4.41, polymorph S8, a start without moments: last state (some lines and columns)
Crystal: 42 atoms, lattice volume = 579.541 Å³
SCF iter   1: dr2=9.44e1  M=0.000 μB ∫|m|=0.000 μB
SCF iter   2: dr2=2.09e1  M=0.000 μB ∫|m|=0.000 μB
SCF iter   6: dr2=1.46e-2  M=0.000 μB ∫|m|=0.000 μB
SCF iter  11: F=-157310.065359 eV  dr2=4.95e-6  M=0.000 μB ∫|m|=0.000 μB
SCF converged after 11 iterations
Magnetization: 0.0000 μB (184.0000 up, 184.0000 down)
Absolute magnetization: 0.0000 μB (∫|ρ↑−ρ↓|)
E sigma→0 (E₀):  -157310.065359 eV
